# Phonons of Rb4CdCl6 in DFT: Rb3SrCaCdCl9

Calculated with VASP (r²SCAN+rVV10) and phonopy.

## The displacements

| Run | Atom | Displacement (Å) | Energy above the undisplaced cell (meV) | Restoring force over displacement (eV/Å²) | Electronic steps |
| --- | --- | --- | --- | --- | --- |
| 1 | Cl 1 | −0.0200 −0.0000 0.0000 | 0.40 | 2.213 | 11 |
| 2 | Cl 1 | −0.0100 0.0173 0.0000 | 0.48 | 2.318 | 11 |
| 3 | Cl 1 | −0.0000 −0.0113 −0.0165 | 0.53 | 2.541 | 13 |
| 4 | Rb 25 | −0.0000 −0.0113 −0.0165 | 0.70 | 3.464 | 9 |
| 5 | Rb 29 | −0.0200 −0.0000 0.0000 | 0.49 | 2.111 | 11 |
| 6 | Rb 29 | −0.0000 −0.0113 −0.0165 | 0.25 | 1.560 | 13 |
| 7 | Cd 41 | −0.0000 −0.0113 −0.0165 | 1.09 | 5.438 | 12 |
| 8 | Cl 1 | 0.0200 0.0000 −0.0000 | 0.50 | 2.235 | 13 |
| 9 | Cl 1 | 0.0100 −0.0173 0.0000 | 0.45 | 2.291 | 12 |
| 10 | Cl 1 | 0.0000 0.0113 0.0165 | 0.50 | 2.581 | 13 |
| 11 | Rb 29 | 0.0200 0.0000 −0.0000 | 0.36 | 2.115 | 12 |
| 12 | Rb 29 | 0.0000 0.0113 0.0165 | 0.37 | 1.530 | 13 |
| 13 | Rb 25 | 0.0000 0.0113 0.0165 | 0.69 | 3.464 | 13 |
| 14 | Cd 41 | 0.0000 0.0113 0.0165 | 1.09 | 5.425 | 12 |

## The run that the report quotes

```
DAV:   6    -0.561822564661E+03   -0.26009E-02   -0.89239E-03   544   0.250E-01    0.322E+00
DAV:   7    -0.561822501653E+03    0.63008E-04   -0.95060E-04   792   0.915E-02    0.227E+00
DAV:   8    -0.561822366809E+03    0.13484E-03   -0.96944E-04   728   0.524E-02    0.569E-01
DAV:   9    -0.561822398921E+03   -0.32112E-04   -0.97291E-05   680   0.289E-02    0.808E-01
DAV:  10    -0.561822388484E+03    0.10437E-04   -0.45619E-05   568   0.172E-02    0.163E-01
DAV:  11    -0.561822389942E+03   -0.14585E-05   -0.62130E-06   400   0.581E-03    0.600E-02
DAV:  12    -0.561822390141E+03   -0.19924E-06   -0.78601E-07   288   0.421E-03
   1 F= -.56182239E+03 E0= -.56182239E+03  d E =-.290209E-13
```

```
  FREE ENERGIE OF THE ION-ELECTRON SYSTEM (eV)
  ---------------------------------------------------
  free  energy   TOTEN  =      -561.82239014 eV

  energy  without entropy=     -561.82239014  energy(sigma->0) =     -561.82239014
 POSITION                                       TOTAL-FORCE (eV/Angst)
 -----------------------------------------------------------------------------------
    -13.14296      5.10762     -3.63503        -0.003389     -0.003572      0.001690
     -6.97869      1.54868     -8.80505        -0.003259     -0.001310      0.005407
    -10.18039      7.41770     -3.63503         0.002939     -0.000434      0.001838
    -16.34465      3.85876     -8.80505         0.003412     -0.001455      0.004585
     -7.49799     -1.84850     -3.63503        -0.000872      0.006677      0.002450
     -1.33373     -5.40744     -8.80505        -0.000433      0.002655      0.003933
     -6.97869      5.56920     -4.12000        -0.003397     -0.000415     -0.009090
    -13.14296      2.01026     -9.29002        -0.002561      0.003093     -0.001874
     -7.49799      1.84850     -4.12000        -0.015565     -0.026353     -0.024092
    -13.66226     -1.71044     -9.29002         0.000858     -0.002957     -0.000984
     -4.01612      3.25912     -4.12000         0.018632     -0.004305     -0.017948
    -10.18039     -0.29982     -9.29002         0.002859      0.002290     -0.000906
    -11.51411      2.01026     -1.53499         0.002187      0.001530     -0.003651
     -5.34984     -1.54868     -6.70501         0.002300      0.003873      0.000036
     -2.14815     -0.29982     -1.53499        -0.004307      0.001768     -0.003545
     -8.31242     -3.85876     -6.70501        -0.003863      0.000838     -0.000800
    -17.15908      8.96638     -1.53499         0.000742     -0.000772     -0.002850
    -10.99481      5.40744     -6.70501         0.001151     -0.004729     -0.001406
     -5.34984      1.54868     -1.05002         0.002056     -0.005367     -0.003905
    -11.51411     -2.01026     -6.22004         0.003014     -0.001995      0.003467
     -8.31242      3.85876     -1.05002         0.010220     -0.006559     -0.012011
    -14.47668      0.29982     -6.22004        -0.004445      0.000064      0.004464
     -4.83054      5.26938     -1.05002        -0.011953     -0.016686     -0.016868
    -10.99481      1.71044     -6.22004         0.002514      0.004395      0.004356
     -6.16427     -3.55894     -9.04754         0.000005      0.002874     -0.010463
    -12.32853      0.00000     -3.87752        -0.000220     -0.000710      0.000843
     -6.16427      3.55894     -6.46253         0.000026      0.002730     -0.010645
    -12.32853      7.11788     -1.29251        -0.000111     -0.000641      0.001041
     -8.46962      0.43405     -1.29251         0.001671     -0.005014      0.004491
     -2.30536     -3.12489     -6.46253         0.002825     -0.005206     -0.000955
    -14.63389      3.12489     -1.29251         0.000616      0.008133      0.002787
     -8.46962     -0.43405     -6.46253         0.002155      0.002488     -0.003385
     -7.71782      7.11788     -1.29251        -0.002664     -0.006558      0.000257
    -13.88209      3.55894     -6.46253        -0.004592      0.000522     -0.001985
    -16.18745      6.68383     -3.87752        -0.004601      0.005743      0.004384
    -10.02318      3.12489     -9.04754        -0.003379      0.005494     -0.000969
    -10.02318      3.99299     -3.87752        -0.005580     -0.002614      0.002866
     -3.85891      0.43405     -9.04754        -0.004096     -0.008341     -0.003238
     -4.61071      0.00000     -3.87752         0.009880     -0.006617      0.000373
    -10.77498     -3.55894     -9.04754         0.007861      0.000536     -0.002067
     -6.16427      3.54760     -2.60149         0.000016      0.059997      0.090730
    -12.32853      0.00000     -7.75503        -0.000020     -0.002109     -0.002995
     -0.00000      0.00000      0.00000         0.000586     -0.000454     -0.001676
     -6.16427     -3.55894     -5.17002         0.000786     -0.000529     -0.001689
 -----------------------------------------------------------------------------------
    total drift:                               -0.000143      0.000842     -0.000366
```

## Frequencies at the wave vectors that the supercell holds, in THz

(0.500, 0.500, 0.500): 1.21 1.21 1.21 1.21 1.52 1.52 1.52 1.52 1.56 1.56 1.63 1.63 1.87 1.87 1.87 1.87 2.04 2.04 2.08 2.08 2.08 2.08 2.54 2.54 2.69 2.69 2.69 2.69 3.06 3.06 3.23 3.23 3.37 3.37 3.37 3.37 3.52 3.52 3.78 3.78 3.78 3.78 3.91 3.91 3.91 3.91 4.38 4.38 4.38 4.38 4.73 4.73 4.86 4.86 4.86 4.86 5.04 5.04 5.92 5.92 5.92 5.92 6.04 6.04 6.59 6.59

Further known sources of error: the electrons' incomplete convergence; the phonons' missing dipole–dipole term.
